# A search under pressure: Zn3Ag2As2O9

DFT here is VASP in r²SCAN+rVV10.

S31 at 2.5 GPa, as DFT relaxed it:
P-1; a 5.433, b 5.805, c 12.618, α 97.7, β 100.4, γ 95.8
Zn 2i 0.327 0.355 0.255
Zn 2i 0.972 0.705 0.315
Zn 2i 0.469 0.838 0.180
Ag 2i 0.460 0.242 0.548
Ag 2i 0.865 0.814 0.028
As 2i 0.899 0.217 0.392
As 2i 0.274 0.679 0.895
O 2i 0.753 0.957 0.317
O 2i 0.127 0.785 0.478
O 2i 0.735 0.425 0.340
O 2i 0.208 0.250 0.383
O 2i 0.283 0.679 0.269
O 2i 0.461 0.169 0.134
O 2i 0.978 0.195 0.156
O 2i 0.257 0.391 0.843
O 2i 0.714 0.311 0.971
Zn has 5 O at 1.90–2.25 Å; Ag has 5 O at 2.29–2.66 Å; As has 4 O at 1.67–1.73 Å; Ag–Ag contacts of 2.73 Å.

VASP's OSZICAR for S31 at 2.5 GPa, and the stress from its OUTCAR, to which the script adds a correction for the finite basis (the Pulay stress):
       N       E                     dE             d eps       ncg     rms          rms(c)
DAV:   1    -0.327939511509E+03   -0.32794E+03   -0.82529E+00 13384   0.353E+01    0.311E+00
DAV:   2    -0.327796845046E+03    0.14267E+00   -0.15694E+00 13224   0.295E+01    0.126E+00
DAV:   3    -0.327806439963E+03   -0.95949E-02   -0.15386E-01 15616   0.430E+00    0.726E-01
DAV:   4    -0.327804316547E+03    0.21234E-02   -0.17316E-02 15776   0.285E+00    0.146E-01
DAV:   5    -0.327804663173E+03   -0.34663E-03   -0.74424E-03 14320   0.133E+00    0.619E-02
DAV:   6    -0.327804715586E+03   -0.52413E-04   -0.10718E-03 13624   0.497E-01    0.283E-02
DAV:   7    -0.327804687246E+03    0.28340E-04   -0.21727E-04 11904   0.288E-01    0.164E-02
DAV:   8    -0.327804693432E+03   -0.61865E-05   -0.52224E-05  9160   0.120E-01
   1 F= -.32780469E+03 E0= -.32780469E+03  d E =-.133682E-27
  in kB      20.86014    20.90772    21.07473     0.04069     0.06699     0.08683
  external pressure =       20.95 kB  Pullay stress =        0.00 kB

S2 at 2.5 GPa, as DFT relaxed it:
P1; a 5.620, b 5.679, c 6.460, α 97.3, β 108.9, γ 95.3
Zn 0.053 0.956 0.898
Zn 0.310 0.588 0.679
Zn 0.792 0.342 0.596
Ag 0.683 0.774 0.335
Ag 0.172 0.527 0.129
As 0.229 0.050 0.455
As 0.639 0.259 0.047
O 0.406 0.321 0.473
O 0.006 0.638 0.741
O 0.808 0.195 0.876
O 0.440 0.023 0.053
O 0.491 0.494 0.963
O 0.849 0.377 0.302
O 0.430 0.851 0.551
O 0.026 0.919 0.203
O 0.061 0.109 0.625
Zn has 4 or 5 O at 1.91–2.11 Å; Ag has 6 O at 2.32–2.72 Å; As has 4 O at 1.68–1.72 Å.

VASP's OSZICAR for S2 at 2.5 GPa, and the stress from its OUTCAR, to which the script adds a correction for the finite basis (the Pulay stress):
       N       E                     dE             d eps       ncg     rms          rms(c)
DAV:   1    -0.163924148336E+03   -0.16392E+03   -0.36433E+00 12560   0.192E+01    0.215E+00
DAV:   2    -0.163865214741E+03    0.58934E-01   -0.49637E-01 13496   0.176E+01    0.919E-01
DAV:   3    -0.163866240150E+03   -0.10254E-02   -0.63349E-02 15408   0.391E+00    0.505E-01
DAV:   4    -0.163865835425E+03    0.40473E-03   -0.83276E-03 15264   0.988E-01    0.170E-01
DAV:   5    -0.163865570981E+03    0.26444E-03   -0.89926E-04 15584   0.495E-01    0.537E-02
DAV:   6    -0.163865501906E+03    0.69075E-04   -0.21028E-04 14784   0.214E-01    0.182E-02
DAV:   7    -0.163865502791E+03   -0.88524E-06   -0.20437E-05  8960   0.710E-02
   1 F= -.16386550E+03 E0= -.16386550E+03  d E =-.151138E-67
  in kB      21.77785    21.72629    21.84174    -0.01003    -0.09847     0.02478
  external pressure =       21.78 kB  Pullay stress =        0.00 kB

S4 at 2.5 GPa, as DFT relaxed it:
P-1; a 5.590, b 5.686, c 12.339, α 79.7, β 84.3, γ 85.6
Zn 2i 0.333 0.960 0.778
Zn 2i 0.815 0.699 0.821
Zn 2i 0.705 0.309 0.673
Ag 2i 0.703 0.869 0.543
Ag 2i 0.215 0.885 0.052
As 2i 0.306 0.412 0.892
As 2i 0.194 0.611 0.600
O 2i 0.670 0.007 0.769
O 2i 0.115 0.734 0.472
O 2i 0.147 0.216 0.844
O 2i 0.562 0.468 0.812
O 2i 0.141 0.683 0.885
O 2i 0.931 0.567 0.681
O 2i 0.319 0.838 0.642
O 2i 0.379 0.363 0.606
O 2i 0.634 0.716 0.979
Zn has 4 or 5 O at 1.90–2.15 Å; Ag has 6 O at 2.34–2.69 Å; As has 4 O at 1.68–1.72 Å.

VASP's OSZICAR for S4 at 2.5 GPa, and the stress from its OUTCAR, to which the script adds a correction for the finite basis (the Pulay stress):
       N       E                     dE             d eps       ncg     rms          rms(c)
DAV:   1    -0.327790900167E+03   -0.32779E+03   -0.79660E+00 12584   0.391E+01    0.285E+00
DAV:   2    -0.327692443499E+03    0.98457E-01   -0.13058E+00 12104   0.296E+01    0.132E+00
DAV:   3    -0.327698705876E+03   -0.62624E-02   -0.16894E-01 13472   0.631E+00    0.655E-01
DAV:   4    -0.327697206866E+03    0.14990E-02   -0.20701E-02 13368   0.351E+00    0.195E-01
DAV:   5    -0.327697159564E+03    0.47302E-04   -0.64065E-03 14304   0.122E+00    0.556E-02
DAV:   6    -0.327697397589E+03   -0.23802E-03   -0.20326E-03 10040   0.685E-01    0.338E-02
DAV:   7    -0.327697377024E+03    0.20564E-04   -0.46501E-04  9656   0.599E-01    0.155E-02
DAV:   8    -0.327697358546E+03    0.18478E-04   -0.12467E-04 10168   0.116E-01    0.884E-03
DAV:   9    -0.327697357811E+03    0.73524E-06   -0.12261E-05  5936   0.629E-02
   1 F= -.32769736E+03 E0= -.32769736E+03  d E =-.543472E-18
  in kB      22.26672    21.98514    21.59955     0.11607    -0.17262    -0.08843
  external pressure =       21.95 kB  Pullay stress =        0.00 kB

Zn7As2O12 at 2.5 GPa, as DFT relaxed it:
Imma; a 5.801, b 18.018, c 8.400, α 90.0, β 90.0, γ 90.0
Zn 8h 0.500 0.929 0.368
Zn 8g 0.250 0.909 0.750
Zn 8h 0.000 0.836 0.480
Zn 4c 0.750 0.750 0.750
As 4e 0.000 0.750 0.123
As 4b 0.000 0.000 0.500
O 16j 0.778 0.926 0.496
O 8i 0.742 0.750 0.490
O 8h 0.000 0.508 0.718
O 8h 0.500 0.670 0.777
O 8h 0.000 0.828 0.236
Zn has 4 or 6 O at 1.91–2.18 Å; As has 4 or 6 O at 1.69–1.85 Å.

VASP's OSZICAR for Zn7As2O12 at 2.5 GPa, and the stress from its OUTCAR, to which the script adds a correction for the finite basis (the Pulay stress):
       N       E                     dE             d eps       ncg     rms          rms(c)
DAV:   1    -0.382377773444E+03   -0.38238E+03   -0.10805E+01 10888   0.320E+01    0.323E+00
DAV:   2    -0.382234121899E+03    0.14365E+00   -0.12501E+00  9360   0.291E+01    0.126E+00
DAV:   3    -0.382253259642E+03   -0.19138E-01   -0.25837E-01 10944   0.837E+00    0.613E-01
DAV:   4    -0.382248721312E+03    0.45383E-02   -0.34437E-02  9712   0.601E+00    0.275E-01
DAV:   5    -0.382248070169E+03    0.65114E-03   -0.10896E-02 11632   0.122E+00    0.888E-02
DAV:   6    -0.382248272542E+03   -0.20237E-03   -0.49966E-03  8016   0.157E+00    0.408E-02
DAV:   7    -0.382248304717E+03   -0.32175E-04   -0.14362E-03  7688   0.918E-01    0.266E-02
DAV:   8    -0.382248282546E+03    0.22171E-04   -0.28350E-04  9232   0.308E-01    0.133E-02
DAV:   9    -0.382248276227E+03    0.63191E-05   -0.81732E-05  6728   0.111E-01
   1 F= -.38224828E+03 E0= -.38224828E+03  d E =-.125072E-24
  in kB      23.02995    23.15633    23.22930     0.00000     0.00000     0.00000
  external pressure =       23.14 kB  Pullay stress =        0.00 kB

Ag3AsO4 at 2.5 GPa, as DFT relaxed it:
R3c; a 8.543, b 8.543, c 10.480, α 90.0, β 90.0, γ 120.0
Ag 18b 0.935 0.370 0.070
As 6a 0.333 0.667 0.169
O 18b 0.118 0.553 0.226
O 6a 0.333 0.667 0.008
Ag has 4 O at 2.25–2.47 Å; As has 4 O at 1.68–1.70 Å.

VASP's OSZICAR for Ag3AsO4 at 2.5 GPa, and the stress from its OUTCAR, to which the script adds a correction for the finite basis (the Pulay stress):
       N       E                     dE             d eps       ncg     rms          rms(c)
DAV:   1    -0.199548959166E+03   -0.19955E+03   -0.42355E+00  4056   0.167E+01    0.226E+00
DAV:   2    -0.199513759148E+03    0.35200E-01   -0.42001E-01  4632   0.628E+00    0.123E+00
DAV:   3    -0.199510635858E+03    0.31233E-02   -0.37477E-02  4832   0.126E+00    0.530E-01
DAV:   4    -0.199509759307E+03    0.87655E-03   -0.46938E-03  4144   0.824E-01    0.128E-01
DAV:   5    -0.199509648788E+03    0.11052E-03   -0.14057E-03  4904   0.331E-01    0.361E-02
DAV:   6    -0.199509687376E+03   -0.38587E-04   -0.12387E-04  4128   0.815E-02    0.158E-02
DAV:   7    -0.199509690502E+03   -0.31259E-05   -0.48515E-06  2160   0.289E-02
   1 F= -.19950969E+03 E0= -.19950969E+03  d E =-.867931E-14
  in kB      17.90299    17.90299    18.37667     0.00000    -0.00000     0.00000
  external pressure =       18.06 kB  Pullay stress =        0.00 kB
